# A search for the first reaction for S3: Na4Li4In5Cu5P6

Its self-consistent runs, the preliminary ones and those for corrections included. Energies and band edges depend on the cutoff and k-points, and different programs and functionals share no zero
| Program | Functional | Cutoff (eV) | Cell | Å³/atom | k-points | Energy (eV) | Pressure (GPa) | Largest force (eV/Å) |
| --- | --- | --- | --- | --- | --- | --- | --- | --- |
| VASP | r2scan+rvv10 (spin) | 500 | Cu4In2 | 14.629 | 8 | −87.20751 |  | 0.0000 |
| VASP | r2scan+rvv10 | 600 | Cu4In2 | 14.437 | 10 | −87.00006 | −0.162 | 0.0000 |
| VASP | r2scan+rvv10 (spin) | 500 | Cu4In2 | 14.437 | 20 | −86.89046 |  | 0.0000 |
| VASP | r2scan+rvv10 | 500 | Cu4In2 | 14.437 | 20 | −86.89046 |  | 0.0000 |
| VASP | r2scan+rvv10 | 600 | Cu4In2 | 14.437 | 29 | −86.88613 | −0.114 | 0.0000 |
| VASP | r2scan+rvv10 (spin) | 500 | In1P1 | 25.702 | 10 | −31.77505 |  | 0.0000 |
| VASP | r2scan+rvv10 | 600 | In1P1 | 25.498 | 10 | −31.77584 | −0.016 | 0.0000 |
| VASP | r2scan+rvv10 | 600 | In1P1 | 25.498 | 20 | −31.80353 | −0.022 | 0.0000 |
| VASP | r2scan+rvv10 (spin) | 500 | Na1Cu2P2 | 14.869 | 12 | −43.94650 |  | 0.0308 |
| VASP | r2scan+rvv10 | 600 | Na1Cu2P2 | 14.674 | 21 | −44.04420 | 0.034 | 0.0238 |
| VASP | r2scan+rvv10 (spin) | 500 | Na1Cu2P2 | 14.674 | 48 | −44.00788 |  | 0.0547 |
| VASP | r2scan+rvv10 | 500 | Na1Cu2P2 | 14.674 | 48 | −44.00788 |  | 0.0544 |
| VASP | r2scan+rvv10 | 600 | Na1Cu2P2 | 14.674 | 66 | −44.00413 | 0.060 | 0.0382 |
| VASP | r2scan+rvv10 (spin) | 500 | In2Li6P4 | 18.041 | 6 | −112.70128 |  | 0.0139 |
| VASP | r2scan+rvv10 | 600 | In2Li6P4 | 17.920 | 5 | −112.56325 | 0.021 | 0.0025 |
| VASP | r2scan+rvv10 | 600 | In2Li6P4 | 17.920 | 18 | −112.73897 | −0.184 | 0.0499 |
| VASP | r2scan+rvv10 (spin) | 500 | Na8Li4In4P8 | 20.996 | 6 | −217.02266 |  | 0.0739 |
| VASP | r2scan+rvv10 | 600 | Na8Li4In4P8 | 20.670 | 5 | −216.82774 | −0.002 | 0.0104 |
| VASP | r2scan+rvv10 | 600 | Na8Li4In4P8 | 20.670 | 14 | −217.11975 | −0.033 | 0.0659 |
| VASP | r2scan+rvv10 (spin) | 500 | In2Cu1 | 20.873 | 8 | −55.24126 |  | 0.0000 |
| VASP | r2scan+rvv10 | 600 | In2Cu1 | 20.361 | 10 | −55.22972 | −0.026 | 0.0000 |
| VASP | r2scan+rvv10 (spin) | 500 | In2Cu1 | 20.361 | 20 | −55.23500 |  | 0.0000 |
| VASP | r2scan+rvv10 | 500 | In2Cu1 | 20.361 | 20 | −55.23500 |  | 0.0000 |
| VASP | r2scan+rvv10 | 600 | In2Cu1 | 20.361 | 72 | −55.22923 | 0.494 | 0.0000 |
| VASP | r2scan+rvv10 (spin) | 500 | Na8Li4Al4P8 | 18.930 | 6 | −158.65142 |  | 0.0754 |
| VASP | r2scan+rvv10 | 600 | Na8Li4Al4P8 | 18.594 | 5 | −158.54741 | 0.029 | 0.0152 |
| VASP | r2scan+rvv10 | 600 | Na8Li4Al4P8 | 18.594 | 16 | −158.73835 | 0.053 | 0.0709 |
| VASP | r2scan+rvv10 (spin) | 500 | Cu3In3 | 18.137 | 12 | −98.68653 |  | 0.0000 |
| VASP | r2scan+rvv10 | 600 | Cu3In3 | 18.163 | 12 | −98.63573 | 0.101 | 0.0000 |
| VASP | r2scan+rvv10 (spin) | 500 | Cu3In3 | 18.163 | 28 | −98.67709 |  | 0.0000 |
| VASP | r2scan+rvv10 | 500 | Cu3In3 | 18.163 | 28 | −98.67709 |  | 0.0000 |
| VASP | r2scan+rvv10 | 600 | Cu3In3 | 18.163 | 50 | −98.62067 | 0.009 | 0.0000 |
| VASP | r2scan+rvv10 | 600 | Cu3In3 | 18.081 | 50 | −98.65335 | 0.095 | 0.0000 |
| VASP | r2scan+rvv10 (spin) | 500 | Al2Li6P4 | 16.582 | 11 | −83.34404 |  | 0.0753 |
| VASP | r2scan+rvv10 | 600 | Al2Li6P4 | 16.410 | 6 | −83.25833 | 0.024 | 0.0132 |
| VASP | r2scan+rvv10 | 600 | Al2Li6P4 | 16.410 | 22 | −83.37032 | −0.136 | 0.0823 |
| VASP | r2scan+rvv10 (spin) | 500 | Li4Cu2P2 | 13.360 | 10 | −60.03407 |  | 0.0186 |
| VASP | r2scan+rvv10 | 600 | Li4Cu2P2 | 13.278 | 14 | −60.06367 | 0.009 | 0.0020 |
| VASP | r2scan+rvv10 | 600 | Li4Cu2P2 | 13.278 | 42 | −60.08215 | −0.290 | 0.0227 |
